# Valence photoemission: BaZn3Au5, polymorph S248 (part 1 of 2)

BaZn3Au5 is treated as an alloy, with no charges.

An X-ray ejects a valence electron from close to a nucleus, where its orbital is much as in the free atom. So the spectrum is the density of filled states, with each element's s, p, d and f parts weighted by that atomic shell's cross-section: I(E) = Σ (σ/s) × D(E), with s the share that is explained below. The weights fall at different rates as the photons harden, so two photon energies tell the orbitals apart.

The states are from r²SCAN, at a cutoff of 500 eV, on the structure that r²SCAN+rVV10 relaxed, and are repeated in LAK, a meta-GGA of another design, for an error bar. Their energies are Kohn–Sham levels, which put localised bands at too small a binding energy. Spin–orbit splitting, satellites, lifetimes and the angle of emission are left out. Spectra are broadened to 0.6 eV at half height.

A cross-section is for a whole electron, while D(E) counts only the part of each state that lies inside the atoms' spheres. So each cross-section is divided by the share of the free atom's orbital that lies inside the same sphere. That is rough where the share is small, as for a cation's empty outer shells.

Nothing bound by more than 34 eV is shown.

Polymorph S248 has the space group P1 and 18 atoms in its cell. Taken as metals: BaZn3Au5, BaZn2Au5, BaZn2Au3, ZnAu.

For reference, BaZn2Au5, BaZn2Au3 and ZnAu are relaxed in the same way and put through the same calculation. They made up the lowest mixture of competing phases at 0 K in the learned potential of the structure search. DFT may favour another mixture, so a sample that split could hold other phases, with other spectra.

The cross-sections are calculated for free atoms in their ground configurations, in the Hartree–Fock–Slater model, without relativity. For each electron of a shell l they are σ = (4π²αω/3)[l R(l − 1)² + (l + 1) R(l + 1)²]/(2l + 1), with R the radial dipole integral to the continuum. Each orbital is given the cross-section of the element's outermost shell of that kind. Where the filled s or p shell beneath is in the valence too, states within 6 eV of that deep band's peak are given the deep shell's cross-section instead. A d or f part with no such shell in the valence is mostly the neighbours' tails, and gets no weight.

| Shell | Level in the free atom (eV) | Barns per electron at 1.5 keV | Barns per electron at 6 keV | Radius set for the sphere (Å) | Share inside it |
| --- | --- | --- | --- | --- | --- |
| Zn 4s | -8.4 | 408 | 22.3 | 1.22 | 0.432 |
| Zn 4p | -3.8 | 107 | 2.31 | 1.22 | 0.129 |
| Zn 3d | -17.1 | 1080 | 5.15 | 1.22 | 0.985 |
| Ba 6s | -4.5 | 146 | 10.2 | 1.45 | 0.0748 |
| Ba 5s | -36.0 | 1490 | 103 | 1.45 | 0.961 |
| Ba 6p | -2.7 | 70.7 | 3.51 | 1.45 | 0.0259 |
| Ba 5p | -22.9 | 1370 | 68.1 | 1.45 | 0.907 |
| Ba 5d | -4.9 | 552 | 9.43 | 1.45 | 0.538 |
| Au 6s | -6.5 | 273 | 21.2 | 1.36 | 0.304 |
| Au 6p | -3.3 | 84.4 | 5.98 | 1.36 | 0.0732 |
| Au 5d | -12.6 | 2590 | 94.9 | 1.36 | 0.938 |

## BaZn3Au5, polymorph S248

In r²SCAN, on a 7×5×4 mesh, the Fermi level is at 6.7009 eV. The settings and the last cycles are below, and then, as a sample of VASP's projections, those of the highest filled band at the first k-point. The atoms are 6 Zn, 2 Ba, 10 Au, in that order.

```
ENCUT = 500
ISMEAR = 0
SIGMA = 0.1
METAGGA = R2SCAN
LORBIT = 1
RWIGS = 1.22 1.45 1.36

       N       E                     dE             d eps       ncg     rms          rms(c)
DAV:  12    -0.615774312579E+03    0.26393E-04   -0.49817E-04 37144   0.210E-01    0.422E-02
DAV:  13    -0.615774323156E+03   -0.10577E-04   -0.10289E-04 20168   0.153E-01
   1 F= -.61577432E+03 E0= -.61576175E+03  d E =-.251512E-01

band   142 # energy    6.53552798 # occ.  1.98064778
ion      s     py     pz     px    dxy    dyz    dz2    dxz  x2-y2  fy3x2   fxyz   fyz2    fz3   fxz2   fzx2    fx3    tot
    1  0.000  0.002  0.004  0.006  0.000  0.000  0.000  0.001  0.000  0.000  0.000  0.000  0.000  0.000  0.000  0.000  0.013
    2  0.005  0.001  0.002  0.016  0.000  0.000  0.001  0.002  0.001  0.000  0.000  0.000  0.000  0.000  0.000  0.000  0.028
    3  0.001  0.002  0.003  0.001  0.000  0.000  0.000  0.000  0.001  0.000  0.000  0.000  0.000  0.000  0.000  0.000  0.008
    4  0.011  0.000  0.007  0.000  0.000  0.000  0.001  0.001  0.000  0.000  0.000  0.000  0.000  0.000  0.000  0.000  0.020
    5  0.011  0.001  0.001  0.004  0.000  0.000  0.000  0.001  0.000  0.000  0.000  0.000  0.000  0.000  0.000  0.000  0.020
    6  0.002  0.001  0.005  0.011  0.000  0.000  0.000  0.002  0.001  0.000  0.000  0.000  0.000  0.000  0.000  0.000  0.023
    7  0.001  0.000  0.000  0.000  0.001  0.000  0.001  0.020  0.005  0.000  0.000  0.000  0.000  0.000  0.000  0.000  0.029
    8  0.000  0.000  0.000  0.000  0.002  0.000  0.001  0.020  0.008  0.000  0.000  0.000  0.000  0.000  0.000  0.000  0.032
    9  0.003  0.000  0.007  0.013  0.000  0.000  0.001  0.000  0.004  0.000  0.000  0.000  0.000  0.000  0.000  0.000  0.029
   10  0.002  0.000  0.005  0.004  0.000  0.000  0.000  0.004  0.009  0.000  0.000  0.000  0.000  0.000  0.000  0.000  0.025
   11  0.001  0.001  0.004  0.005  0.000  0.000  0.000  0.000  0.008  0.000  0.000  0.000  0.000  0.000  0.000  0.000  0.020
   12  0.002  0.003  0.004  0.008  0.001  0.002  0.002  0.004  0.002  0.000  0.000  0.000  0.000  0.000  0.000  0.000  0.027
   13  0.001  0.000  0.010  0.013  0.001  0.000  0.000  0.001  0.002  0.000  0.000  0.000  0.000  0.000  0.000  0.000  0.028
   14  0.003  0.000  0.007  0.002  0.004  0.003  0.002  0.003  0.004  0.000  0.000  0.000  0.000  0.000  0.000  0.000  0.028
   15  0.000  0.002  0.004  0.002  0.004  0.003  0.001  0.006  0.000  0.000  0.000  0.000  0.000  0.000  0.000  0.000  0.022
   16  0.005  0.000  0.002  0.010  0.001  0.000  0.000  0.001  0.009  0.000  0.000  0.000  0.000  0.000  0.000  0.000  0.029
   17  0.002  0.000  0.006  0.013  0.000  0.005  0.000  0.006  0.000  0.000  0.000  0.000  0.000  0.000  0.000  0.000  0.032
   18  0.005  0.000  0.004  0.013  0.001  0.005  0.001  0.006  0.002  0.000  0.000  0.000  0.000  0.000  0.000  0.000  0.036
tot    0.053  0.014  0.076  0.119  0.015  0.018  0.011  0.082  0.056  0.000  0.000  0.000  0.001  0.001  0.001  0.001  0.449
```

In LAK, on a 7×5×4 mesh, the Fermi level is at 7.1403 eV. The settings and the last cycles are below, and then, as a sample of VASP's projections, those of the highest filled band at the first k-point. The atoms are 6 Zn, 2 Ba, 10 Au, in that order.

```
ENCUT = 500
ISMEAR = 0
SIGMA = 0.1
METAGGA = LAK
LORBIT = 1
RWIGS = 1.22 1.45 1.36

       N       E                     dE             d eps       ncg     rms          rms(c)
DAV:  13     0.716866609436E+03    0.41447E-04   -0.44485E-04 32384   0.296E-01    0.303E-02
DAV:  14     0.716866620142E+03    0.10706E-04   -0.61014E-05 17232   0.172E-01
   1 F= 0.71686662E+03 E0= 0.71687872E+03  d E =-.242007E-01

band   142 # energy    7.00229523 # occ.  1.94900505
ion      s     py     pz     px    dxy    dyz    dz2    dxz  x2-y2  fy3x2   fxyz   fyz2    fz3   fxz2   fzx2    fx3    tot
    1  0.000  0.002  0.004  0.005  0.000  0.000  0.000  0.001  0.000  0.000  0.000  0.000  0.000  0.000  0.000  0.000  0.013
    2  0.005  0.001  0.002  0.015  0.000  0.000  0.001  0.002  0.001  0.000  0.000  0.000  0.000  0.000  0.000  0.000  0.027
    3  0.001  0.002  0.003  0.001  0.000  0.000  0.000  0.000  0.001  0.000  0.000  0.000  0.000  0.000  0.000  0.000  0.009
    4  0.011  0.000  0.007  0.000  0.000  0.000  0.001  0.001  0.000  0.000  0.000  0.000  0.000  0.000  0.000  0.000  0.020
    5  0.011  0.002  0.001  0.004  0.000  0.000  0.000  0.001  0.000  0.000  0.000  0.000  0.000  0.000  0.000  0.000  0.020
    6  0.001  0.002  0.006  0.010  0.000  0.000  0.000  0.002  0.001  0.000  0.000  0.000  0.000  0.000  0.000  0.000  0.022
    7  0.001  0.000  0.000  0.000  0.001  0.000  0.001  0.022  0.006  0.000  0.000  0.000  0.000  0.000  0.000  0.000  0.033
    8  0.000  0.000  0.000  0.000  0.002  0.000  0.002  0.021  0.009  0.000  0.000  0.000  0.000  0.000  0.000  0.000  0.034
    9  0.002  0.000  0.008  0.012  0.000  0.000  0.001  0.000  0.004  0.000  0.000  0.000  0.000  0.000  0.000  0.000  0.028
   10  0.002  0.000  0.005  0.003  0.000  0.000  0.000  0.004  0.008  0.000  0.000  0.000  0.000  0.000  0.000  0.000  0.023
   11  0.000  0.001  0.004  0.005  0.000  0.000  0.000  0.000  0.008  0.000  0.000  0.000  0.000  0.000  0.000  0.000  0.019
   12  0.001  0.003  0.005  0.008  0.001  0.002  0.001  0.003  0.001  0.000  0.000  0.000  0.000  0.000  0.000  0.000  0.025
   13  0.000  0.000  0.010  0.014  0.000  0.000  0.000  0.001  0.001  0.000  0.000  0.000  0.000  0.000  0.000  0.000  0.028
   14  0.003  0.000  0.008  0.002  0.004  0.003  0.002  0.003  0.003  0.000  0.000  0.000  0.000  0.000  0.000  0.000  0.027
   15  0.000  0.002  0.004  0.001  0.004  0.003  0.001  0.006  0.000  0.000  0.000  0.000  0.000  0.000  0.000  0.000  0.021
   16  0.004  0.000  0.002  0.011  0.001  0.000  0.000  0.002  0.007  0.000  0.000  0.000  0.000  0.000  0.000  0.000  0.027
   17  0.002  0.000  0.006  0.013  0.000  0.004  0.000  0.006  0.000  0.000  0.000  0.000  0.000  0.000  0.000  0.000  0.032
   18  0.004  0.000  0.004  0.013  0.001  0.005  0.001  0.005  0.002  0.000  0.000  0.000  0.000  0.000  0.000  0.000  0.035
tot    0.050  0.015  0.080  0.118  0.015  0.017  0.011  0.081  0.052  0.000  0.000  0.000  0.001  0.001  0.001  0.001  0.443
```

The filled states of r²SCAN, per eV and atom, summed from VASP's projections with a Gaussian of standard deviation 0.15 eV, and the two spectra in barns per eV and atom, are below. Rows with next to no filled states are left out.

| Binding energy (eV) | Zn s | Zn p | Zn d | Ba s | Ba p | Ba d | Au s | Au p | Au d | At 1.5 keV | At 6 keV |
| --- | --- | --- | --- | --- | --- | --- | --- | --- | --- | --- | --- |
| -0.4 | 0.000 | 0.000 | 0.000 | 0.000 | 0.000 | 0.000 | 0.000 | 0.000 | 0.000 | 14.6 | 0.648 |
| -0.2 | 0.001 | 0.002 | 0.001 | 0.000 | 0.000 | 0.001 | 0.002 | 0.004 | 0.005 | 50.4 | 2.23 |
| 0.0 | 0.006 | 0.009 | 0.003 | 0.000 | 0.001 | 0.003 | 0.009 | 0.017 | 0.022 | 112 | 4.98 |
| 0.2 | 0.010 | 0.016 | 0.005 | 0.000 | 0.002 | 0.005 | 0.017 | 0.027 | 0.040 | 178 | 7.87 |
| 0.4 | 0.012 | 0.018 | 0.006 | 0.001 | 0.002 | 0.005 | 0.022 | 0.031 | 0.049 | 225 | 9.91 |
| 0.6 | 0.014 | 0.018 | 0.007 | 0.001 | 0.002 | 0.005 | 0.026 | 0.032 | 0.057 | 246 | 10.8 |
| 0.8 | 0.013 | 0.017 | 0.006 | 0.000 | 0.002 | 0.005 | 0.025 | 0.028 | 0.055 | 246 | 10.8 |
| 1.0 | 0.011 | 0.016 | 0.006 | 0.000 | 0.001 | 0.003 | 0.022 | 0.024 | 0.052 | 245 | 10.6 |
| 1.2 | 0.012 | 0.016 | 0.006 | 0.000 | 0.001 | 0.003 | 0.025 | 0.023 | 0.060 | 262 | 11.3 |
| 1.4 | 0.013 | 0.015 | 0.007 | 0.000 | 0.002 | 0.003 | 0.030 | 0.023 | 0.073 | 293 | 12.5 |
| 1.6 | 0.014 | 0.015 | 0.008 | 0.000 | 0.002 | 0.003 | 0.034 | 0.023 | 0.086 | 323 | 13.7 |
| 1.8 | 0.012 | 0.013 | 0.008 | 0.000 | 0.002 | 0.003 | 0.034 | 0.021 | 0.090 | 342 | 14.3 |
| 2.0 | 0.011 | 0.012 | 0.007 | 0.000 | 0.002 | 0.002 | 0.031 | 0.018 | 0.094 | 368 | 15.2 |
| 2.2 | 0.010 | 0.011 | 0.007 | 0.000 | 0.002 | 0.002 | 0.032 | 0.017 | 0.115 | 427 | 17.4 |
| 2.4 | 0.011 | 0.012 | 0.008 | 0.000 | 0.002 | 0.002 | 0.038 | 0.017 | 0.159 | 516 | 20.6 |
| 2.6 | 0.009 | 0.010 | 0.008 | 0.000 | 0.002 | 0.002 | 0.036 | 0.014 | 0.185 | 632 | 24.8 |
| 2.8 | 0.008 | 0.009 | 0.008 | 0.000 | 0.002 | 0.002 | 0.031 | 0.012 | 0.230 | 858 | 32.9 |
| 3.0 | 0.007 | 0.008 | 0.011 | 0.000 | 0.002 | 0.002 | 0.029 | 0.012 | 0.373 | 1350 | 50.5 |
| 3.2 | 0.007 | 0.009 | 0.020 | 0.000 | 0.003 | 0.002 | 0.028 | 0.013 | 0.714 | 2140 | 79.3 |
| 3.4 | 0.007 | 0.010 | 0.034 | 0.000 | 0.003 | 0.002 | 0.026 | 0.014 | 1.117 | 3060 | 112 |
| 3.6 | 0.007 | 0.012 | 0.047 | 0.000 | 0.003 | 0.002 | 0.026 | 0.014 | 1.411 | 3820 | 140 |
| 3.8 | 0.007 | 0.013 | 0.056 | 0.000 | 0.004 | 0.003 | 0.027 | 0.015 | 1.559 | 4260 | 156 |
| 4.0 | 0.006 | 0.015 | 0.064 | 0.001 | 0.004 | 0.003 | 0.026 | 0.016 | 1.588 | 4370 | 160 |
| 4.2 | 0.006 | 0.016 | 0.069 | 0.001 | 0.005 | 0.003 | 0.025 | 0.017 | 1.499 | 4230 | 154 |
| 4.4 | 0.006 | 0.018 | 0.071 | 0.001 | 0.005 | 0.002 | 0.024 | 0.018 | 1.361 | 4000 | 146 |
| 4.6 | 0.007 | 0.020 | 0.075 | 0.001 | 0.005 | 0.002 | 0.025 | 0.019 | 1.283 | 3890 | 141 |
| 4.8 | 0.008 | 0.022 | 0.085 | 0.001 | 0.005 | 0.003 | 0.028 | 0.020 | 1.348 | 3990 | 145 |
| 5.0 | 0.011 | 0.023 | 0.100 | 0.001 | 0.005 | 0.003 | 0.034 | 0.022 | 1.482 | 4190 | 152 |
| 5.2 | 0.013 | 0.023 | 0.111 | 0.001 | 0.005 | 0.003 | 0.038 | 0.022 | 1.525 | 4240 | 154 |
| 5.4 | 0.014 | 0.022 | 0.114 | 0.001 | 0.005 | 0.003 | 0.039 | 0.019 | 1.396 | 4010 | 145 |
| 5.6 | 0.014 | 0.021 | 0.114 | 0.001 | 0.004 | 0.002 | 0.040 | 0.017 | 1.240 | 3580 | 130 |
| 5.8 | 0.017 | 0.019 | 0.108 | 0.001 | 0.003 | 0.002 | 0.043 | 0.015 | 1.047 | 2980 | 108 |
| 6.0 | 0.020 | 0.017 | 0.094 | 0.000 | 0.002 | 0.001 | 0.044 | 0.012 | 0.730 | 2260 | 81.9 |
| 6.2 | 0.026 | 0.015 | 0.087 | 0.000 | 0.002 | 0.001 | 0.047 | 0.010 | 0.450 | 1610 | 58.2 |
| 6.4 | 0.032 | 0.013 | 0.100 | 0.000 | 0.002 | 0.001 | 0.049 | 0.010 | 0.319 | 1160 | 41.4 |
| 6.6 | 0.037 | 0.011 | 0.108 | 0.000 | 0.002 | 0.001 | 0.046 | 0.009 | 0.217 | 857 | 30.1 |
| 6.8 | 0.038 | 0.009 | 0.116 | 0.000 | 0.002 | 0.001 | 0.043 | 0.009 | 0.134 | 687 | 21.9 |
| 7.0 | 0.032 | 0.007 | 0.150 | 0.000 | 0.002 | 0.000 | 0.041 | 0.007 | 0.079 | 813 | 17.6 |
| 7.2 | 0.023 | 0.005 | 0.620 | 0.000 | 0.002 | 0.000 | 0.027 | 0.006 | 0.057 | 1590 | 20.3 |
| 7.4 | 0.024 | 0.005 | 2.535 | 0.000 | 0.002 | 0.000 | 0.025 | 0.010 | 0.124 | 2970 | 30.5 |
| 7.6 | 0.026 | 0.007 | 3.985 | 0.000 | 0.003 | 0.000 | 0.036 | 0.015 | 0.225 | 3970 | 40.2 |
| 7.8 | 0.022 | 0.007 | 3.225 | 0.000 | 0.002 | 0.000 | 0.048 | 0.013 | 0.220 | 3810 | 40.6 |
| 8.0 | 0.020 | 0.007 | 2.008 | 0.000 | 0.002 | 0.000 | 0.058 | 0.009 | 0.161 | 2840 | 33.3 |
| 8.2 | 0.022 | 0.007 | 1.158 | 0.000 | 0.001 | 0.000 | 0.055 | 0.006 | 0.120 | 1780 | 23.9 |
| 8.4 | 0.025 | 0.005 | 0.445 | 0.000 | 0.001 | 0.000 | 0.035 | 0.004 | 0.064 | 962 | 15.5 |
| 8.6 | 0.035 | 0.004 | 0.136 | 0.000 | 0.001 | 0.000 | 0.027 | 0.004 | 0.033 | 472 | 10.2 |
| 8.8 | 0.038 | 0.003 | 0.070 | 0.000 | 0.002 | 0.000 | 0.031 | 0.004 | 0.025 | 252 | 7.48 |
| 9.0 | 0.029 | 0.002 | 0.034 | 0.000 | 0.002 | 0.000 | 0.028 | 0.003 | 0.016 | 157 | 5.8 |
| 9.2 | 0.023 | 0.001 | 0.017 | 0.000 | 0.001 | 0.000 | 0.024 | 0.002 | 0.011 | 102 | 4.29 |
| 9.4 | 0.015 | 0.001 | 0.008 | 0.000 | 0.001 | 0.000 | 0.017 | 0.001 | 0.006 | 63.7 | 2.89 |
| 9.6 | 0.008 | 0.000 | 0.003 | 0.000 | 0.000 | 0.000 | 0.010 | 0.000 | 0.003 | 34.8 | 1.66 |
| 9.8 | 0.002 | 0.000 | 0.001 | 0.000 | 0.000 | 0.000 | 0.003 | 0.000 | 0.001 | 14.9 | 0.733 |
| 13.4 | 0.000 | 0.000 | 0.000 | 0.000 | 0.033 | 0.000 | 0.000 | 0.000 | 0.000 | 337 | 16.7 |
| 13.6 | 0.000 | 0.000 | 0.000 | 0.000 | 0.506 | 0.000 | 0.001 | 0.001 | 0.001 | 885 | 43.8 |
| 13.8 | 0.001 | 0.000 | 0.000 | 0.000 | 1.383 | 0.000 | 0.004 | 0.002 | 0.004 | 1270 | 62.8 |
| 14.0 | 0.001 | 0.000 | 0.000 | 0.000 | 0.688 | 0.000 | 0.003 | 0.001 | 0.002 | 988 | 49 |
| 14.2 | 0.000 | 0.000 | 0.000 | 0.000 | 0.063 | 0.000 | 0.000 | 0.000 | 0.000 | 420 | 20.8 |
| 14.4 | 0.000 | 0.000 | 0.000 | 0.000 | 0.001 | 0.000 | 0.000 | 0.000 | 0.000 | 97.5 | 4.83 |
| 28.4 | 0.000 | 0.000 | 0.000 | 0.002 | 0.000 | 0.000 | 0.000 | 0.000 | 0.000 | 70.5 | 4.9 |
| 28.6 | 0.000 | 0.000 | 0.000 | 0.071 | 0.000 | 0.000 | 0.000 | 0.000 | 0.000 | 243 | 16.9 |
| 28.8 | 0.000 | 0.000 | 0.000 | 0.426 | 0.000 | 0.000 | 0.000 | 0.000 | 0.000 | 453 | 31.5 |
| 29.0 | 0.000 | 0.000 | 0.000 | 0.436 | 0.000 | 0.000 | 0.000 | 0.000 | 0.000 | 457 | 31.7 |
| 29.2 | 0.000 | 0.000 | 0.000 | 0.076 | 0.000 | 0.000 | 0.000 | 0.000 | 0.000 | 249 | 17.3 |
| 29.4 | 0.000 | 0.000 | 0.000 | 0.002 | 0.000 | 0.000 | 0.000 | 0.000 | 0.000 | 73.4 | 5.1 |

The peaks at 1.5 keV are below. A peak's place in LAK is the energy that has the same share of the electrons above it.

| Phase | Binding energy (eV) | In LAK (eV) | Height (b/eV per atom) | Made of |
| --- | --- | --- | --- | --- |
| S248 | 4.0 ± 0.1 | 4.1 | 4370 | Au d 97% |
| S248 | 5.1 ± 0.1 | 5.2 | 4240 | Au d 95% |
| S248 | 7.7 ± 0.1 | 7.8 | 4040 | Zn d 85%, Au d 13% |
| S248 | 13.8 ± 0.3 | 14.1 | 1270 | Ba p 99% |
| S248 | 28.9 ± 0.4 | 29.3 | 491 | Ba s 100% |

## BaZn2Au5, a competing phase

In r²SCAN, on a 5×4×4 mesh, the Fermi level is at 6.9910 eV. The settings and the last cycles are below, and then, as a sample of VASP's projections, those of the highest filled band at the first k-point. The atoms are 8 Zn, 4 Ba, 20 Au, in that order.

```
ENCUT = 500
ISMEAR = 0
SIGMA = 0.1
METAGGA = R2SCAN
LORBIT = 1
RWIGS = 1.22 1.45 1.36

       N       E                     dE             d eps       ncg     rms          rms(c)
DAV:   8    -0.119562250577E+04    0.46380E-04   -0.87499E-04 19496   0.501E-01    0.554E-02
DAV:   9    -0.119562249424E+04    0.11529E-04   -0.28578E-04 14200   0.254E-01
   1 F= -.11956225E+04 E0= -.11956027E+04  d E =-.395150E-01

band   262 # energy    6.93475787 # occ.  1.57397661
ion      s     py     pz     px    dxy    dyz    dz2    dxz  x2-y2  fy3x2   fxyz   fyz2    fz3   fxz2   fzx2    fx3    tot
    1  0.004  0.000  0.001  0.001  0.000  0.000  0.000  0.000  0.000  0.000  0.000  0.000  0.000  0.000  0.000  0.000  0.007
    2  0.004  0.000  0.001  0.001  0.000  0.000  0.000  0.000  0.000  0.000  0.000  0.000  0.000  0.000  0.000  0.000  0.007
    3  0.004  0.000  0.001  0.001  0.000  0.000  0.000  0.000  0.000  0.000  0.000  0.000  0.000  0.000  0.000  0.000  0.007
    4  0.004  0.000  0.001  0.001  0.000  0.000  0.000  0.000  0.000  0.000  0.000  0.000  0.000  0.000  0.000  0.000  0.007
    5  0.000  0.000  0.008  0.004  0.000  0.000  0.000  0.000  0.000  0.000  0.000  0.000  0.000  0.000  0.000  0.000  0.013
    6  0.000  0.000  0.008  0.004  0.000  0.000  0.000  0.000  0.000  0.000  0.000  0.000  0.000  0.000  0.000  0.000  0.013
    7  0.000  0.000  0.008  0.004  0.000  0.000  0.000  0.000  0.000  0.000  0.000  0.000  0.000  0.000  0.000  0.000  0.013
    8  0.000  0.000  0.008  0.004  0.000  0.000  0.000  0.000  0.000  0.000  0.000  0.000  0.000  0.000  0.000  0.000  0.013
    9  0.000  0.000  0.001  0.000  0.000  0.000  0.014  0.000  0.001  0.000  0.000  0.000  0.000  0.000  0.000  0.000  0.017
   10  0.000  0.000  0.001  0.000  0.000  0.000  0.014  0.000  0.001  0.000  0.000  0.000  0.000  0.000  0.000  0.000  0.017
   11  0.000  0.000  0.001  0.000  0.000  0.000  0.014  0.000  0.001  0.000  0.000  0.000  0.000  0.000  0.000  0.000  0.017
   12  0.000  0.000  0.001  0.000  0.000  0.000  0.014  0.000  0.001  0.000  0.000  0.000  0.000  0.000  0.000  0.000  0.017
   13  0.001  0.000  0.002  0.008  0.000  0.001  0.004  0.000  0.000  0.000  0.000  0.000  0.000  0.000  0.000  0.000  0.016
   14  0.001  0.000  0.002  0.008  0.000  0.001  0.004  0.000  0.000  0.000  0.000  0.000  0.000  0.000  0.000  0.000  0.016
   15  0.001  0.000  0.002  0.008  0.000  0.001  0.004  0.000  0.000  0.000  0.000  0.000  0.000  0.000  0.000  0.000  0.016
   16  0.001  0.000  0.002  0.008  0.000  0.001  0.004  0.000  0.000  0.000  0.000  0.000  0.000  0.000  0.000  0.000  0.016
   17  0.001  0.000  0.002  0.008  0.000  0.001  0.004  0.000  0.000  0.000  0.000  0.000  0.000  0.000  0.000  0.000  0.016
   18  0.001  0.000  0.002  0.008  0.000  0.001  0.004  0.000  0.000  0.000  0.000  0.000  0.000  0.000  0.000  0.000  0.016
   19  0.001  0.000  0.002  0.008  0.000  0.001  0.004  0.000  0.000  0.000  0.000  0.000  0.000  0.000  0.000  0.000  0.016
   20  0.001  0.000  0.002  0.008  0.000  0.001  0.004  0.000  0.000  0.000  0.000  0.000  0.000  0.000  0.000  0.000  0.016
   21  0.000  0.000  0.001  0.007  0.001  0.000  0.003  0.000  0.001  0.000  0.000  0.000  0.000  0.000  0.000  0.000  0.014
   22  0.000  0.000  0.001  0.007  0.001  0.000  0.003  0.000  0.001  0.000  0.000  0.000  0.000  0.000  0.000  0.000  0.014
   23  0.000  0.000  0.001  0.007  0.001  0.000  0.003  0.000  0.001  0.000  0.000  0.000  0.000  0.000  0.000  0.000  0.014
   24  0.000  0.000  0.001  0.007  0.001  0.000  0.003  0.000  0.001  0.000  0.000  0.000  0.000  0.000  0.000  0.000  0.014
   25  0.000  0.000  0.001  0.007  0.001  0.000  0.003  0.000  0.001  0.000  0.000  0.000  0.000  0.000  0.000  0.000  0.014
   26  0.000  0.000  0.001  0.007  0.001  0.000  0.003  0.000  0.001  0.000  0.000  0.000  0.000  0.000  0.000  0.000  0.014
   27  0.000  0.000  0.001  0.007  0.001  0.000  0.003  0.000  0.001  0.000  0.000  0.000  0.000  0.000  0.000  0.000  0.014
   28  0.000  0.000  0.001  0.007  0.001  0.000  0.003  0.000  0.001  0.000  0.000  0.000  0.000  0.000  0.000  0.000  0.014
   29  0.001  0.000  0.006  0.003  0.000  0.000  0.002  0.000  0.004  0.000  0.000  0.000  0.000  0.000  0.000  0.000  0.016
   30  0.001  0.000  0.006  0.003  0.000  0.000  0.002  0.000  0.004  0.000  0.000  0.000  0.000  0.000  0.000  0.000  0.016
   31  0.001  0.000  0.006  0.003  0.000  0.000  0.002  0.000  0.004  0.000  0.000  0.000  0.000  0.000  0.000  0.000  0.016
   32  0.001  0.000  0.006  0.003  0.000  0.000  0.002  0.000  0.004  0.000  0.000  0.000  0.000  0.000  0.000  0.000  0.016
tot    0.029  0.003  0.088  0.150  0.011  0.006  0.121  0.005  0.034  0.000  0.000  0.000  0.001  0.001  0.001  0.002  0.452
```

In LAK, on a 5×4×4 mesh, the Fermi level is at 7.4239 eV. The settings and the last cycles are below, and then, as a sample of VASP's projections, those of the highest filled band at the first k-point. The atoms are 8 Zn, 4 Ba, 20 Au, in that order.

```
ENCUT = 500
ISMEAR = 0
SIGMA = 0.1
METAGGA = LAK
LORBIT = 1
RWIGS = 1.22 1.45 1.36

       N       E                     dE             d eps       ncg     rms          rms(c)
DAV:  10     0.137508236810E+04   -0.68733E-04   -0.43629E-04 13920   0.243E-01    0.458E-02
DAV:  11     0.137508237394E+04    0.58408E-05   -0.25300E-04 12416   0.149E-01
   1 F= 0.13750824E+04 E0= 0.13751027E+04  d E =-.407033E-01

band   262 # energy    7.41408192 # occ.  1.11015913
ion      s     py     pz     px    dxy    dyz    dz2    dxz  x2-y2  fy3x2   fxyz   fyz2    fz3   fxz2   fzx2    fx3    tot
    1  0.004  0.000  0.001  0.001  0.000  0.000  0.000  0.000  0.000  0.000  0.000  0.000  0.000  0.000  0.000  0.000  0.007
    2  0.004  0.000  0.001  0.001  0.000  0.000  0.000  0.000  0.000  0.000  0.000  0.000  0.000  0.000  0.000  0.000  0.007
    3  0.004  0.000  0.001  0.001  0.000  0.000  0.000  0.000  0.000  0.000  0.000  0.000  0.000  0.000  0.000  0.000  0.007
    4  0.004  0.000  0.001  0.001  0.000  0.000  0.000  0.000  0.000  0.000  0.000  0.000  0.000  0.000  0.000  0.000  0.007
    5  0.000  0.000  0.008  0.004  0.000  0.000  0.000  0.000  0.000  0.000  0.000  0.000  0.000  0.000  0.000  0.000  0.013
    6  0.000  0.000  0.008  0.004  0.000  0.000  0.000  0.000  0.000  0.000  0.000  0.000  0.000  0.000  0.000  0.000  0.013
    7  0.000  0.000  0.008  0.004  0.000  0.000  0.000  0.000  0.000  0.000  0.000  0.000  0.000  0.000  0.000  0.000  0.013
    8  0.000  0.000  0.008  0.004  0.000  0.000  0.000  0.000  0.000  0.000  0.000  0.000  0.000  0.000  0.000  0.000  0.013
    9  0.000  0.000  0.001  0.000  0.000  0.000  0.015  0.000  0.001  0.000  0.000  0.000  0.000  0.000  0.000  0.000  0.018
   10  0.000  0.000  0.001  0.000  0.000  0.000  0.015  0.000  0.001  0.000  0.000  0.000  0.000  0.000  0.000  0.000  0.018
   11  0.000  0.000  0.001  0.000  0.000  0.000  0.015  0.000  0.001  0.000  0.000  0.000  0.000  0.000  0.000  0.000  0.018
   12  0.000  0.000  0.001  0.000  0.000  0.000  0.015  0.000  0.001  0.000  0.000  0.000  0.000  0.000  0.000  0.000  0.018
   13  0.001  0.000  0.002  0.008  0.000  0.001  0.004  0.000  0.000  0.000  0.000  0.000  0.000  0.000  0.000  0.000  0.015
   14  0.001  0.000  0.002  0.008  0.000  0.001  0.004  0.000  0.000  0.000  0.000  0.000  0.000  0.000  0.000  0.000  0.015
   15  0.001  0.000  0.002  0.008  0.000  0.001  0.004  0.000  0.000  0.000  0.000  0.000  0.000  0.000  0.000  0.000  0.015
   16  0.001  0.000  0.002  0.008  0.000  0.001  0.004  0.000  0.000  0.000  0.000  0.000  0.000  0.000  0.000  0.000  0.015
   17  0.001  0.000  0.002  0.008  0.000  0.001  0.004  0.000  0.000  0.000  0.000  0.000  0.000  0.000  0.000  0.000  0.015
   18  0.001  0.000  0.002  0.008  0.000  0.001  0.004  0.000  0.000  0.000  0.000  0.000  0.000  0.000  0.000  0.000  0.015
   19  0.001  0.000  0.002  0.008  0.000  0.001  0.004  0.000  0.000  0.000  0.000  0.000  0.000  0.000  0.000  0.000  0.015
   20  0.001  0.000  0.002  0.008  0.000  0.001  0.004  0.000  0.000  0.000  0.000  0.000  0.000  0.000  0.000  0.000  0.015
   21  0.000  0.000  0.001  0.007  0.001  0.000  0.003  0.000  0.001  0.000  0.000  0.000  0.000  0.000  0.000  0.000  0.014
   22  0.000  0.000  0.001  0.007  0.001  0.000  0.003  0.000  0.001  0.000  0.000  0.000  0.000  0.000  0.000  0.000  0.014
   23  0.000  0.000  0.001  0.007  0.001  0.000  0.003  0.000  0.001  0.000  0.000  0.000  0.000  0.000  0.000  0.000  0.014
   24  0.000  0.000  0.001  0.007  0.001  0.000  0.003  0.000  0.001  0.000  0.000  0.000  0.000  0.000  0.000  0.000  0.014
   25  0.000  0.000  0.001  0.007  0.001  0.000  0.003  0.000  0.001  0.000  0.000  0.000  0.000  0.000  0.000  0.000  0.014
   26  0.000  0.000  0.001  0.007  0.001  0.000  0.003  0.000  0.001  0.000  0.000  0.000  0.000  0.000  0.000  0.000  0.014
   27  0.000  0.000  0.001  0.007  0.001  0.000  0.003  0.000  0.001  0.000  0.000  0.000  0.000  0.000  0.000  0.000  0.014
   28  0.000  0.000  0.001  0.007  0.001  0.000  0.003  0.000  0.001  0.000  0.000  0.000  0.000  0.000  0.000  0.000  0.014
   29  0.001  0.000  0.006  0.003  0.000  0.000  0.001  0.000  0.004  0.000  0.000  0.000  0.000  0.000  0.000  0.000  0.015
   30  0.001  0.000  0.006  0.003  0.000  0.000  0.001  0.000  0.004  0.000  0.000  0.000  0.000  0.000  0.000  0.000  0.015
   31  0.001  0.000  0.006  0.003  0.000  0.000  0.001  0.000  0.004  0.000  0.000  0.000  0.000  0.000  0.000  0.000  0.015
   32  0.001  0.000  0.006  0.003  0.000  0.000  0.001  0.000  0.004  0.000  0.000  0.000  0.000  0.000  0.000  0.000  0.015
tot    0.029  0.003  0.089  0.148  0.009  0.006  0.120  0.005  0.030  0.000  0.000  0.000  0.001  0.001  0.000  0.002  0.445
```

The filled states of r²SCAN, per eV and atom, summed from VASP's projections with a Gaussian of standard deviation 0.15 eV, and the two spectra in barns per eV and atom, are below. Rows with next to no filled states are left out.

| Binding energy (eV) | Zn s | Zn p | Zn d | Ba s | Ba p | Ba d | Au s | Au p | Au d | At 1.5 keV | At 6 keV |
| --- | --- | --- | --- | --- | --- | --- | --- | --- | --- | --- | --- |
| -0.4 | 0.000 | 0.000 | 0.000 | 0.000 | 0.000 | 0.000 | 0.000 | 0.000 | 0.000 | 18.1 | 0.817 |
| -0.2 | 0.001 | 0.002 | 0.001 | 0.000 | 0.000 | 0.001 | 0.003 | 0.004 | 0.006 | 65.7 | 2.97 |
| 0.0 | 0.005 | 0.009 | 0.003 | 0.000 | 0.001 | 0.004 | 0.017 | 0.021 | 0.032 | 147 | 6.63 |
| 0.2 | 0.009 | 0.016 | 0.005 | 0.001 | 0.002 | 0.007 | 0.031 | 0.035 | 0.059 | 215 | 9.67 |
| 0.4 | 0.008 | 0.012 | 0.004 | 0.001 | 0.002 | 0.005 | 0.026 | 0.027 | 0.051 | 241 | 10.7 |
| 0.6 | 0.007 | 0.010 | 0.004 | 0.000 | 0.002 | 0.004 | 0.027 | 0.023 | 0.055 | 260 | 11.5 |
| 0.8 | 0.009 | 0.013 | 0.006 | 0.000 | 0.002 | 0.005 | 0.041 | 0.028 | 0.078 | 289 | 12.8 |
| 1.0 | 0.008 | 0.012 | 0.006 | 0.000 | 0.002 | 0.005 | 0.041 | 0.025 | 0.077 | 298 | 13.1 |
| 1.2 | 0.007 | 0.010 | 0.005 | 0.000 | 0.002 | 0.003 | 0.032 | 0.020 | 0.068 | 293 | 12.7 |
| 1.4 | 0.007 | 0.009 | 0.005 | 0.000 | 0.002 | 0.003 | 0.033 | 0.019 | 0.075 | 310 | 13.3 |
| 1.6 | 0.008 | 0.010 | 0.006 | 0.000 | 0.002 | 0.003 | 0.039 | 0.021 | 0.099 | 352 | 14.9 |
| 1.8 | 0.008 | 0.009 | 0.006 | 0.000 | 0.002 | 0.003 | 0.039 | 0.020 | 0.112 | 398 | 16.6 |
| 2.0 | 0.006 | 0.008 | 0.006 | 0.000 | 0.002 | 0.003 | 0.038 | 0.017 | 0.122 | 457 | 18.7 |
| 2.2 | 0.007 | 0.008 | 0.007 | 0.000 | 0.003 | 0.003 | 0.041 | 0.017 | 0.164 | 549 | 22.1 |
| 2.4 | 0.008 | 0.008 | 0.007 | 0.000 | 0.003 | 0.003 | 0.043 | 0.017 | 0.215 | 665 | 26.2 |
| 2.6 | 0.006 | 0.006 | 0.006 | 0.000 | 0.003 | 0.002 | 0.032 | 0.013 | 0.228 | 863 | 33.2 |
| 2.8 | 0.004 | 0.004 | 0.006 | 0.000 | 0.002 | 0.001 | 0.021 | 0.010 | 0.354 | 1350 | 50.7 |
| 3.0 | 0.004 | 0.005 | 0.011 | 0.000 | 0.002 | 0.002 | 0.024 | 0.012 | 0.730 | 2260 | 84 |
| 3.2 | 0.004 | 0.007 | 0.024 | 0.000 | 0.004 | 0.003 | 0.031 | 0.016 | 1.258 | 3400 | 125 |
| 3.4 | 0.005 | 0.008 | 0.037 | 0.000 | 0.004 | 0.003 | 0.029 | 0.017 | 1.649 | 4310 | 158 |
| 3.6 | 0.005 | 0.009 | 0.042 | 0.001 | 0.005 | 0.003 | 0.024 | 0.018 | 1.738 | 4770 | 175 |
| 3.8 | 0.005 | 0.011 | 0.048 | 0.001 | 0.006 | 0.004 | 0.021 | 0.019 | 1.766 | 4840 | 177 |
| 4.0 | 0.006 | 0.013 | 0.054 | 0.001 | 0.006 | 0.004 | 0.019 | 0.022 | 1.671 | 4620 | 169 |
| 4.2 | 0.007 | 0.015 | 0.056 | 0.001 | 0.006 | 0.003 | 0.017 | 0.023 | 1.457 | 4260 | 156 |
| 4.4 | 0.006 | 0.015 | 0.058 | 0.001 | 0.006 | 0.002 | 0.018 | 0.022 | 1.325 | 4000 | 146 |
| 4.6 | 0.005 | 0.015 | 0.066 | 0.001 | 0.007 | 0.002 | 0.022 | 0.021 | 1.344 | 4000 | 146 |
| 4.8 | 0.004 | 0.016 | 0.072 | 0.001 | 0.008 | 0.003 | 0.030 | 0.020 | 1.469 | 4200 | 153 |
| 5.0 | 0.005 | 0.016 | 0.076 | 0.001 | 0.008 | 0.004 | 0.040 | 0.021 | 1.560 | 4370 | 160 |
| 5.2 | 0.007 | 0.016 | 0.085 | 0.001 | 0.007 | 0.004 | 0.045 | 0.022 | 1.533 | 4400 | 161 |
| 5.4 | 0.009 | 0.017 | 0.104 | 0.001 | 0.006 | 0.004 | 0.048 | 0.023 | 1.505 | 4270 | 156 |
| 5.6 | 0.010 | 0.017 | 0.114 | 0.001 | 0.006 | 0.003 | 0.051 | 0.022 | 1.415 | 3900 | 142 |
| 5.8 | 0.010 | 0.017 | 0.106 | 0.001 | 0.004 | 0.003 | 0.054 | 0.017 | 1.122 | 3210 | 117 |
| 6.0 | 0.010 | 0.017 | 0.090 | 0.001 | 0.003 | 0.002 | 0.064 | 0.013 | 0.747 | 2360 | 86.2 |
| 6.2 | 0.013 | 0.015 | 0.081 | 0.000 | 0.003 | 0.002 | 0.067 | 0.010 | 0.454 | 1610 | 58.8 |
| 6.4 | 0.017 | 0.012 | 0.081 | 0.000 | 0.002 | 0.001 | 0.056 | 0.009 | 0.282 | 1090 | 39.7 |
| 6.6 | 0.030 | 0.008 | 0.083 | 0.000 | 0.002 | 0.001 | 0.044 | 0.009 | 0.198 | 800 | 28.6 |
| 6.8 | 0.044 | 0.006 | 0.110 | 0.000 | 0.003 | 0.001 | 0.041 | 0.012 | 0.150 | 667 | 22 |
| 7.0 | 0.035 | 0.005 | 0.138 | 0.000 | 0.003 | 0.001 | 0.036 | 0.010 | 0.086 | 771 | 18.2 |
| 7.2 | 0.026 | 0.003 | 0.496 | 0.000 | 0.002 | 0.000 | 0.026 | 0.008 | 0.059 | 1450 | 20.7 |
| 7.4 | 0.029 | 0.002 | 2.207 | 0.000 | 0.003 | 0.000 | 0.030 | 0.014 | 0.139 | 2690 | 31.1 |
| 7.6 | 0.027 | 0.003 | 3.582 | 0.000 | 0.004 | 0.000 | 0.046 | 0.017 | 0.248 | 3540 | 40.6 |
| 7.8 | 0.023 | 0.005 | 2.598 | 0.000 | 0.003 | 0.000 | 0.069 | 0.011 | 0.246 | 3170 | 39.5 |
| 8.0 | 0.020 | 0.005 | 1.126 | 0.000 | 0.002 | 0.000 | 0.067 | 0.006 | 0.158 | 2010 | 29.1 |
| 8.2 | 0.021 | 0.004 | 0.320 | 0.000 | 0.002 | 0.000 | 0.051 | 0.005 | 0.071 | 973 | 17.7 |
| 8.4 | 0.022 | 0.002 | 0.074 | 0.000 | 0.003 | 0.000 | 0.041 | 0.004 | 0.032 | 410 | 10.4 |
| 8.6 | 0.021 | 0.001 | 0.027 | 0.000 | 0.003 | 0.000 | 0.037 | 0.003 | 0.021 | 194 | 6.96 |
| 8.8 | 0.019 | 0.001 | 0.013 | 0.000 | 0.002 | 0.000 | 0.033 | 0.002 | 0.015 | 116 | 5.14 |
| 9.0 | 0.013 | 0.000 | 0.005 | 0.000 | 0.001 | 0.000 | 0.024 | 0.001 | 0.009 | 73.4 | 3.6 |
| 9.2 | 0.008 | 0.000 | 0.002 | 0.000 | 0.001 | 0.000 | 0.015 | 0.000 | 0.004 | 42.5 | 2.22 |
| 9.4 | 0.004 | 0.000 | 0.001 | 0.000 | 0.000 | 0.000 | 0.007 | 0.000 | 0.002 | 20.7 | 1.13 |
| 13.0 | 0.000 | 0.000 | 0.000 | 0.000 | 0.001 | 0.000 | 0.000 | 0.000 | 0.000 | 90.1 | 4.46 |
| 13.2 | 0.000 | 0.000 | 0.000 | 0.000 | 0.051 | 0.000 | 0.000 | 0.000 | 0.000 | 411 | 20.4 |
| 13.4 | 0.000 | 0.000 | 0.000 | 0.000 | 0.642 | 0.000 | 0.002 | 0.001 | 0.002 | 1030 | 51 |
| 13.6 | 0.001 | 0.000 | 0.000 | 0.000 | 1.527 | 0.000 | 0.007 | 0.003 | 0.005 | 1410 | 69.9 |
| 13.8 | 0.000 | 0.000 | 0.000 | 0.000 | 0.700 | 0.000 | 0.004 | 0.001 | 0.002 | 1060 | 52.7 |
| 14.0 | 0.000 | 0.000 | 0.000 | 0.000 | 0.063 | 0.000 | 0.000 | 0.000 | 0.000 | 440 | 21.8 |
| 14.2 | 0.000 | 0.000 | 0.000 | 0.000 | 0.001 | 0.000 | 0.000 | 0.000 | 0.000 | 100 | 4.96 |
| 28.2 | 0.000 | 0.000 | 0.000 | 0.008 | 0.000 | 0.000 | 0.000 | 0.000 | 0.000 | 124 | 8.6 |
| 28.4 | 0.000 | 0.000 | 0.000 | 0.167 | 0.000 | 0.000 | 0.000 | 0.000 | 0.000 | 354 | 24.6 |
| 28.6 | 0.000 | 0.000 | 0.000 | 0.584 | 0.000 | 0.000 | 0.000 | 0.000 | 0.000 | 546 | 37.9 |
| 28.8 | 0.000 | 0.000 | 0.000 | 0.345 | 0.000 | 0.000 | 0.000 | 0.000 | 0.000 | 455 | 31.6 |
| 29.0 | 0.000 | 0.000 | 0.000 | 0.034 | 0.000 | 0.000 | 0.000 | 0.000 | 0.000 | 205 | 14.2 |
| 29.2 | 0.000 | 0.000 | 0.000 | 0.001 | 0.000 | 0.000 | 0.000 | 0.000 | 0.000 | 49.7 | 3.45 |
